# Charges and bonding: MnSn4HN3, polymorph S429

The nominal charges in MnSn4HN3 are Mn +2, Sn +2, H -1 and N -3.

Charges and bonding of MnSn4HN3 in polymorph S429
Structure: S429 (Cmc21), 18 atoms
Spins: parallel, as relaxed; U − J: Mn 2.4 eV, as calculated in VASP for this composition, chosen within the range tried to match HSE06's moment
No gap as relaxed, with no U and the relaxation's own spin order: S429 (Cmc21)
Method: Bader basins of the density in r²SCAN+U with rVV10, by critic2

Bader charges (e) and basin volumes (Å³), as each element's mean (± is the change with lighter settings, and at least 0.01)
Mn: +1.38 ± 0.03, nominal charge +2, volume 11.1
Sn: +0.74 ± 0.03, nominal charge +2, volume 24.5, sites from +0.44 to +1.22
H: +0.37 ± 0.03, nominal charge -1, volume 4.3
N: -1.57 ± 0.01, nominal charge -3, volume 15.1, sites from -1.61 to -1.51
Nominal charges are assumed with the formula, for every polymorph alike, and need not be this structure's oxidation states

Hirshfeld charges (e), as each element's mean
Mn +0.23, Sn +0.20, H +0.05, N -0.36

Least density on the line between neighbours (e/Å³), as a mean, with their mean distance and the ELF there
H–N: 2.21 at 1.03 Å, ELF 0.98
Sn–N: 0.62 at 2.15 Å, ELF 0.37
Mn–N: 0.55 at 2.08 Å, ELF 0.25
Sn–Sn: 0.20 at 3.20 Å, ELF 0.47

Range of the smooth density's electrostatic energy at the nuclei, among each element's sites (eV; not core levels: no exchange, correlation or one-centre terms)
Mn 0.00, Sn 0.30, H 0.00, N 0.24

Moments of 0.1 μB or more, in spheres (radii Mn 0.93 Å; the spin outside is missed, so projected moments can be larger)
Mn +3.94, +3.94

Wall time and hardware
r²SCAN+rVV10+U, self-consistent (for the charges), in VASP at 600 eV, 18 atoms of S429 (Cmc21), 42 k-points, 108 bands: 1388 s on 16 CPU cores (AMD EPYC)
r²SCAN+rVV10+U, ELF of converged orbitals (for the charges), in VASP at 600 eV, 18 atoms of S429 (Cmc21), 42 k-points, 108 bands: 15 s on 16 CPU cores (AMD EPYC)
r²SCAN+U, self-consistent (for the charges' error bars), in VASP at 500 eV, 18 atoms of S429 (Cmc21), 2 k-points, 108 bands: 69 s on 16 CPU cores (Intel(R) Xeon(R) Processor)
Bader basins in critic2, 18 atoms of S429 (Cmc21), grid 60×160×180: 4.4 s with 16 CPU threads (AMD EPYC)
Hirshfeld charges in critic2, 18 atoms of S429 (Cmc21), grid 60×160×180: 12.6 s with 16 CPU threads (AMD EPYC)
